# A pull to the peak of the stress for F3-1: KRbTlV3Cl9

Its self-consistent runs, the preliminary ones and those for corrections included. Energies and band edges depend on the cutoff and k-points, and different programs and functionals share no zero. A gap that is reported also takes in k-points off these meshes
| Program | Functional | Cutoff (eV) | Cell | Å³/atom | k-points | Energy (eV) | Band edges on its mesh (eV) | Pressure (GPa) | Largest force (eV/Å) |
| --- | --- | --- | --- | --- | --- | --- | --- | --- | --- |
| Our DFT code | r2scan+rvv10 (spin) | 500 | Rb2K2Tl2V6Cl18 | 24.949 | 8 | −69591.32295 | 5.6225 8.0904 | −0.655 | 0.0303 |
| Our DFT code | r2scan+rvv10 (spin) | 500 | Rb2K2Tl2V6Cl18 | 24.327 | 8 | −69591.49869 | 5.9510 8.3409 | −0.001 | 0.0011 |
| Our DFT code | r2scan+rvv10 (spin) | 500 | Rb2K2Tl2V6Cl18 | 24.327 | 34 | −69591.49887 | 5.9510 8.2871 | −0.001 | 0.0011 |
| Our DFT code | r2scan+rvv10 (spin) | 500 | Rb2K2Tl2V6Cl18 | 24.433 | 13 | −69591.49105 | 5.9092 8.2439 | −0.104 | 0.0010 |
| Our DFT code | r2scan+rvv10 (spin) | 500 | Rb2K2Tl2V6Cl18 | 24.704 | 13 | −69591.48070 | 5.7897 8.1293 | −0.363 | 0.0010 |
| Our DFT code | r2scan+rvv10 (spin) | 500 | Rb2K2Tl2V6Cl18 | 24.650 | 13 | −69591.48287 | 5.8105 8.1591 | −0.308 | 0.0023 |
| Our DFT code | r2scan+rvv10 (spin) | 500 | Rb2K2Tl2V6Cl18 | 24.432 | 13 | −69591.49011 | 5.9075 8.2424 | −0.095 | 0.0006 |
| Our DFT code | r2scan+rvv10 (spin) | 500 | Rb2K2Tl2V6Cl18 | 24.442 | 13 | −69591.49110 | 5.9050 8.2402 | −0.113 | 0.0011 |
| Our DFT code | r2scan+rvv10 (spin) | 500 | Rb2K2Tl2V6Cl18 | 24.774 | 13 | −69591.38909 | 5.7765 8.1123 | −0.343 | 0.0013 |
| Our DFT code | r2scan+rvv10 (spin) | 500 | Rb2K2Tl2V6Cl18 | 24.806 | 13 | −69591.38969 | 5.7619 8.0989 | −0.368 | 0.0009 |
| Our DFT code | r2scan+rvv10 (spin) | 500 | Rb2K2Tl2V6Cl18 | 25.261 | 13 | −69591.13541 | 5.5936 7.8931 | −0.524 | 0.0011 |
| Our DFT code | r2scan+rvv10 (spin) | 500 | Rb2K2Tl2V6Cl18 | 25.311 | 13 | −69591.13834 | 5.5712 7.8736 | −0.546 | 0.0016 |
| Our DFT code | r2scan+rvv10 (spin) | 500 | Rb2K2Tl2V6Cl18 | 25.779 | 13 | −69590.91056 | 5.3491 7.6204 | −0.594 | 0.0017 |
| Our DFT code | r2scan+rvv10 (spin) | 500 | Rb2K2Tl2V6Cl18 | 25.704 | 13 | −69590.91804 | 5.3710 7.6614 | −0.464 | 0.0018 |
| Our DFT code | r2scan+rvv10 (spin) | 500 | Rb2K2Tl2V6Cl18 | 25.710 | 13 | −69590.91825 | 5.3737 7.6535 | −0.510 | 0.0004 |
| Our DFT code | r2scan+rvv10 (spin) | 500 | Rb2K2Tl2V6Cl18 | 25.699 | 13 | −69590.91849 | 5.3772 7.6583 | −0.495 | 0.0006 |
| Our DFT code | r2scan+rvv10 (spin) | 500 | Rb2K2Tl2V6Cl18 | 25.063 | 13 | −69591.27528 | 5.6630 7.9849 | −0.481 | 0.0009 |
| Our DFT code | r2scan+rvv10 (spin) | 500 | Rb2K2Tl2V6Cl18 | 25.513 | 13 | −69591.04208 | 5.4529 7.7604 | −0.513 | 0.0003 |
| Our DFT code | r2scan+rvv10 (spin) | 500 | Rb2K2Tl2V6Cl18 | 25.482 | 13 | −69591.04285 | 5.4629 7.7752 | −0.469 | 0.0014 |
| Our DFT code | r2scan+rvv10 (spin) | 500 | Rb2K2Tl2V6Cl18 | 25.487 | 13 | −69591.04265 | 5.4623 7.7726 | −0.481 | 0.0018 |
| Our DFT code | r2scan+rvv10 (spin) | 500 | Rb2K2Tl2V6Cl18 | 25.189 | 13 | −69591.20891 | 5.6163 7.9279 | −0.518 | 0.0010 |
| Our DFT code | r2scan+rvv10 (spin) | 500 | Rb2K2Tl2V6Cl18 | 25.401 | 13 | −69591.10367 | 5.4988 7.8176 | −0.503 | 0.0013 |
| Our DFT code | r2scan+rvv10 (spin) | 500 | Rb2K2Tl2V6Cl18 | 25.376 | 13 | −69591.10422 | 5.5072 7.8299 | −0.468 | 0.0019 |
| Our DFT code | r2scan+rvv10 (spin) | 500 | Rb2K2Tl2V6Cl18 | 25.377 | 13 | −69591.10410 | 5.5077 7.8288 | −0.473 | 0.0014 |
